# A search for the first reaction for S1: Nb5Ag3Cl28

Its self-consistent runs, the preliminary ones and those for corrections included. Energies and band edges depend on the cutoff and k-points, and different programs and functionals share no zero
| Program | Functional | Cutoff (eV) | Cell | Å³/atom | k-points | Energy (eV) | Pressure (GPa) | Largest force (eV/Å) |
| --- | --- | --- | --- | --- | --- | --- | --- | --- |
| VASP | r2scan+rvv10 (spin) | 500 | Ag1Cl1 | 21.444 | 10 | −25.80402 |  | 0.0000 |
| VASP | r2scan+rvv10 | 600 | Ag1Cl1 | 20.829 | 8 | −25.82017 | 0.029 | 0.0000 |
| VASP | r2scan+rvv10 | 600 | Ag1Cl1 | 20.829 | 29 | −25.83056 | 0.046 | 0.0000 |
| VASP | r2scan+rvv10 (spin) | 500 | Nb6Cl30 | 30.411 | 3 | −383.22702 |  | 0.1323 |
| VASP | r2scan+rvv10 | 600 | Nb6Cl30 | 25.971 | 3 | −384.01108 | −0.011 | 0.0137 |
| VASP | r2scan+rvv10 | 600 | Nb6Cl30 | 25.932 | 3 | −384.01145 | 0.004 | 0.0036 |
| VASP | r2scan+rvv10 | 600 | Nb6Cl30 | 25.932 | 11 | −384.01186 | 0.095 | 0.0039 |
| VASP | r2scan+rvv10 (spin) | 500 | Ag3Cl4 | 23.251 | 19 | −83.69706 |  | 0.0850 |
| VASP | r2scan+rvv10 | 600 | Ag3Cl4 | 22.211 | 28 | −83.78773 | −0.010 | 0.0102 |
| VASP | r2scan+rvv10 (spin) | 500 | Ag3Cl4 | 22.211 | 50 | −83.72723 |  | 0.0439 |
| VASP | r2scan+rvv10 | 500 | Ag3Cl4 | 22.211 | 50 | −83.72723 |  | 0.0417 |
| VASP | r2scan+rvv10 (spin) | 500 | Ag3Cl4 | 22.211 | 50 | −83.72723 |  | 0.0432 |
| VASP | r2scan+rvv10 (spin) | 500 | Ag3Cl4 | 22.211 | 50 | −83.72722 |  | 0.0432 |
| VASP | r2scan+rvv10 | 600 | Ag3Cl4 | 22.211 | 152 | −83.79564 | 0.021 | 0.0433 |
| VASP | r2scan+rvv10 (spin) | 500 | Ag3Cl5 | 24.967 | 14 | −89.72529 |  | 0.0666 |
| VASP | r2scan+rvv10 | 600 | Ag3Cl5 | 23.255 | 36 | −89.86792 | 0.075 | 0.0099 |
| VASP | r2scan+rvv10 (spin) | 500 | Ag3Cl5 | 23.255 | 42 | −89.79193 |  | 0.0272 |
| VASP | r2scan+rvv10 | 500 | Ag3Cl5 | 23.255 | 42 | −89.79194 |  | 0.0272 |
| VASP | r2scan+rvv10 (spin) | 500 | Ag3Cl5 | 23.255 | 42 | −89.79193 |  | 0.0278 |
| VASP | r2scan+rvv10 (spin) | 500 | Ag3Cl5 | 23.255 | 42 | −89.79193 |  | 0.0270 |
| VASP | r2scan+rvv10 (spin) | 500 | Ag6Cl10 | 23.255 | 22 | −179.57663 |  | 0.0274 |
| VASP | r2scan+rvv10 | 500 | Ag3Cl5 | 23.255 | 42 | −89.78808 |  | 0.0237 |
| VASP | r2scan+rvv10 | 600 | Ag3Cl5 | 23.255 | 172 | −89.86186 | 0.142 | 0.0208 |
